# Tests for magnetic moments: Ba2Ge3Br16

The nominal charges in Ba2Ge3Br16 are Ba +2, Ge +4 and Br -1.

Our DFT code, spin-polarised r²SCAN, polymorph S2, seeded moments: parallel (some lines and columns)
Crystal: 42 atoms, lattice volume = 1550.832 Å³
Starting moments: Σ|m| = 42 μB on 42 of 42 sites
SCF iter   1: F=-139087.040762 eV  dr2=2.14e1  M=0.000 μB ∫|m|=3.124 μB
SCF iter   2: F=-139092.630702 eV  dr2=1.01e1  M=0.000 μB ∫|m|=2.152 μB
SCF iter   9: F=-139096.708719 eV  dr2=6.94e-5  M=0.000 μB ∫|m|=0.144 μB
SCF iter  17: F=-139096.709197 eV  dr2=8.68e-11  M=0.000 μB ∫|m|=0.000 μB
SCF converged after 17 iterations
Magnetization: 0.0000 μB (174.0000 up, 174.0000 down)
Absolute magnetization: 0.0000 μB (∫|ρ↑−ρ↓|, with the PAW one-centre terms)
E sigma→0 (E₀):  -139096.709197 eV

Our DFT code, spin-polarised r²SCAN, polymorph S2, seeded moments: opposed 1 (some lines and columns)
Crystal: 42 atoms, lattice volume = 1550.832 Å³
Starting moments: Σ|m| = 42 μB on 42 of 42 sites
SCF iter   1: F=-139086.513070 eV  dr2=2.15e1  M=0.000 μB ∫|m|=4.552 μB
SCF iter   2: F=-139092.260111 eV  dr2=1.02e1  M=0.000 μB ∫|m|=3.507 μB
SCF iter   9: F=-139096.707425 eV  dr2=6.32e-5  M=0.000 μB ∫|m|=0.251 μB
SCF iter  17: F=-139096.709197 eV  dr2=9.58e-11  M=0.000 μB ∫|m|=0.000 μB
SCF converged after 17 iterations
Magnetization: 0.0000 μB (174.0000 up, 174.0000 down)
Absolute magnetization: 0.0001 μB (∫|ρ↑−ρ↓|, with the PAW one-centre terms)
E sigma→0 (E₀):  -139096.709197 eV

Our DFT code, spin-polarised r²SCAN, polymorph S2, seeded moments: opposed 2 (some lines and columns)
Crystal: 42 atoms, lattice volume = 1550.832 Å³
Starting moments: Σ|m| = 42 μB on 42 of 42 sites
SCF iter   1: F=-139086.506487 eV  dr2=2.15e1  M=0.000 μB ∫|m|=4.446 μB
SCF iter   2: F=-139092.240295 eV  dr2=1.02e1  M=0.000 μB ∫|m|=3.421 μB
SCF iter   9: F=-139096.707438 eV  dr2=6.23e-5  M=0.000 μB ∫|m|=0.250 μB
SCF iter  17: F=-139096.709197 eV  dr2=8.19e-11  M=0.000 μB ∫|m|=0.000 μB
SCF converged after 17 iterations
Magnetization: 0.0000 μB (174.0000 up, 174.0000 down)
Absolute magnetization: 0.0001 μB (∫|ρ↑−ρ↓|, with the PAW one-centre terms)
E sigma→0 (E₀):  -139096.709197 eV

Our DFT code, spin-polarised r²SCAN, polymorph S56, seeded moments: parallel (some lines and columns)
Crystal: 42 atoms, lattice volume = 1600.819 Å³
Starting moments: Σ|m| = 42 μB on 42 of 42 sites
SCF iter   1: F=-139086.701648 eV  dr2=2.17e1  M=0.000 μB ∫|m|=3.127 μB
SCF iter   2: F=-139092.559262 eV  dr2=9.98e0  M=0.000 μB ∫|m|=2.162 μB
SCF iter   9: F=-139096.631832 eV  dr2=7.86e-5  M=0.000 μB ∫|m|=0.146 μB
SCF iter  17: F=-139096.632321 eV  dr2=1.35e-10  M=0.000 μB ∫|m|=0.000 μB
SCF converged after 17 iterations
Magnetization: 0.0000 μB (174.0000 up, 174.0000 down)
Absolute magnetization: 0.0000 μB (∫|ρ↑−ρ↓|, with the PAW one-centre terms)
E sigma→0 (E₀):  -139096.632321 eV

Our DFT code, spin-polarised r²SCAN, polymorph S56, seeded moments: opposed 1 (some lines and columns)
Crystal: 42 atoms, lattice volume = 1600.819 Å³
Starting moments: Σ|m| = 42 μB on 42 of 42 sites
SCF iter   1: F=-139086.249992 eV  dr2=2.17e1  M=0.000 μB ∫|m|=4.404 μB
SCF iter   2: F=-139092.164371 eV  dr2=1.01e1  M=0.000 μB ∫|m|=3.422 μB
SCF iter   9: F=-139096.630613 eV  dr2=5.06e-5  M=0.000 μB ∫|m|=0.247 μB
SCF iter  17: F=-139096.632321 eV  dr2=1.22e-10  M=0.000 μB ∫|m|=0.000 μB
SCF converged after 17 iterations
Magnetization: 0.0000 μB (174.0000 up, 174.0000 down)
Absolute magnetization: 0.0001 μB (∫|ρ↑−ρ↓|, with the PAW one-centre terms)
E sigma→0 (E₀):  -139096.632321 eV

Our DFT code, spin-polarised r²SCAN, polymorph S56, seeded moments: opposed 2 (some lines and columns)
Crystal: 42 atoms, lattice volume = 1600.819 Å³
Starting moments: Σ|m| = 42 μB on 42 of 42 sites
SCF iter   1: F=-139086.226821 eV  dr2=2.18e1  M=0.000 μB ∫|m|=4.368 μB
SCF iter   2: F=-139092.156231 eV  dr2=1.01e1  M=0.000 μB ∫|m|=3.357 μB
SCF iter   9: F=-139096.630678 eV  dr2=5.63e-5  M=0.000 μB ∫|m|=0.242 μB
SCF iter  17: F=-139096.632321 eV  dr2=1.14e-10  M=0.000 μB ∫|m|=0.000 μB
SCF converged after 17 iterations
Magnetization: 0.0000 μB (174.0000 up, 174.0000 down)
Absolute magnetization: 0.0000 μB (∫|ρ↑−ρ↓|, with the PAW one-centre terms)
E sigma→0 (E₀):  -139096.632321 eV

Our DFT code, spin-polarised r²SCAN, polymorph S167, seeded moments: parallel (some lines and columns)
Crystal: 42 atoms, lattice volume = 1600.955 Å³
Starting moments: Σ|m| = 42 μB on 42 of 42 sites
SCF iter   1: F=-139086.030678 eV  dr2=2.25e1  M=0.000 μB ∫|m|=3.132 μB
SCF iter   2: F=-139092.284070 eV  dr2=1.02e1  M=0.000 μB ∫|m|=2.166 μB
SCF iter   9: F=-139096.481015 eV  dr2=8.68e-5  M=0.000 μB ∫|m|=0.146 μB
SCF iter  17: F=-139096.481507 eV  dr2=2.94e-10  M=0.000 μB ∫|m|=0.000 μB
SCF converged after 17 iterations
Magnetization: 0.0000 μB (174.0000 up, 174.0000 down)
Absolute magnetization: 0.0001 μB (∫|ρ↑−ρ↓|, with the PAW one-centre terms)
E sigma→0 (E₀):  -139096.481507 eV

Our DFT code, spin-polarised r²SCAN, polymorph S167, seeded moments: opposed 1 (some lines and columns)
Crystal: 42 atoms, lattice volume = 1600.955 Å³
Starting moments: Σ|m| = 42 μB on 42 of 42 sites
SCF iter   1: F=-139085.460148 eV  dr2=2.26e1  M=0.000 μB ∫|m|=4.561 μB
SCF iter   2: F=-139091.888593 eV  dr2=1.03e1  M=0.000 μB ∫|m|=3.524 μB
SCF iter   9: F=-139096.479701 eV  dr2=6.29e-5  M=0.000 μB ∫|m|=0.255 μB
SCF iter  17: F=-139096.481507 eV  dr2=3.17e-10  M=0.000 μB ∫|m|=0.000 μB
SCF converged after 17 iterations
Magnetization: 0.0000 μB (174.0000 up, 174.0000 down)
Absolute magnetization: 0.0001 μB (∫|ρ↑−ρ↓|, with the PAW one-centre terms)
E sigma→0 (E₀):  -139096.481507 eV

Our DFT code, spin-polarised r²SCAN, polymorph S167, seeded moments: opposed 2 (some lines and columns)
Crystal: 42 atoms, lattice volume = 1600.955 Å³
Starting moments: Σ|m| = 42 μB on 42 of 42 sites
SCF iter   1: F=-139085.712197 eV  dr2=2.24e1  M=0.000 μB ∫|m|=4.468 μB
SCF iter   2: F=-139091.872760 eV  dr2=1.03e1  M=0.000 μB ∫|m|=3.465 μB
SCF iter   9: F=-139096.479724 eV  dr2=5.18e-5  M=0.000 μB ∫|m|=0.254 μB
SCF iter  17: F=-139096.481507 eV  dr2=2.96e-10  M=0.000 μB ∫|m|=0.000 μB
SCF converged after 17 iterations
Magnetization: 0.0000 μB (174.0000 up, 174.0000 down)
Absolute magnetization: 0.0001 μB (∫|ρ↑−ρ↓|, with the PAW one-centre terms)
E sigma→0 (E₀):  -139096.481507 eV

Our DFT code, spin-polarised r²SCAN, polymorph S3, seeded moments: parallel (some lines and columns)
Crystal: 42 atoms, lattice volume = 1521.802 Å³
Starting moments: Σ|m| = 42 μB on 42 of 42 sites
SCF iter   1: F=-139086.879028 eV  dr2=2.18e1  M=0.000 μB ∫|m|=3.116 μB
SCF iter   2: F=-139092.400336 eV  dr2=1.04e1  M=0.000 μB ∫|m|=2.155 μB
SCF iter   9: F=-139096.507952 eV  dr2=7.54e-5  M=0.000 μB ∫|m|=0.144 μB
SCF iter  17: F=-139096.508427 eV  dr2=1.70e-10  M=0.000 μB ∫|m|=0.000 μB
SCF converged after 17 iterations
Magnetization: 0.0000 μB (174.0000 up, 174.0000 down)
Absolute magnetization: 0.0001 μB (∫|ρ↑−ρ↓|, with the PAW one-centre terms)
E sigma→0 (E₀):  -139096.508427 eV

Our DFT code, spin-polarised r²SCAN, polymorph S3, seeded moments: opposed 1 (some lines and columns)
Crystal: 42 atoms, lattice volume = 1521.802 Å³
Starting moments: Σ|m| = 42 μB on 42 of 42 sites
SCF iter   1: F=-139086.322760 eV  dr2=2.19e1  M=0.000 μB ∫|m|=4.602 μB
SCF iter   2: F=-139091.938983 eV  dr2=1.06e1  M=0.000 μB ∫|m|=3.535 μB
SCF iter   9: F=-139096.506714 eV  dr2=6.52e-5  M=0.000 μB ∫|m|=0.248 μB
SCF iter  17: F=-139096.508427 eV  dr2=2.16e-10  M=0.000 μB ∫|m|=0.000 μB
SCF converged after 17 iterations
Magnetization: 0.0000 μB (174.0000 up, 174.0000 down)
Absolute magnetization: 0.0001 μB (∫|ρ↑−ρ↓|, with the PAW one-centre terms)
E sigma→0 (E₀):  -139096.508427 eV

Our DFT code, spin-polarised r²SCAN, polymorph S3, seeded moments: opposed 2 (some lines and columns)
Crystal: 42 atoms, lattice volume = 1521.802 Å³
Starting moments: Σ|m| = 42 μB on 42 of 42 sites
SCF iter   1: F=-139086.355488 eV  dr2=2.18e1  M=0.000 μB ∫|m|=4.355 μB
SCF iter   2: F=-139091.998328 eV  dr2=1.05e1  M=0.000 μB ∫|m|=3.355 μB
SCF iter   9: F=-139096.506711 eV  dr2=6.33e-5  M=0.000 μB ∫|m|=0.246 μB
SCF iter  17: F=-139096.508427 eV  dr2=1.72e-10  M=0.000 μB ∫|m|=0.000 μB
SCF converged after 17 iterations
Magnetization: 0.0000 μB (174.0000 up, 174.0000 down)
Absolute magnetization: 0.0001 μB (∫|ρ↑−ρ↓|, with the PAW one-centre terms)
E sigma→0 (E₀):  -139096.508427 eV

Our DFT code, spin-polarised r²SCAN, polymorph S32, seeded moments: parallel (some lines and columns)
Crystal: 42 atoms, lattice volume = 1608.298 Å³
Starting moments: Σ|m| = 42 μB on 42 of 42 sites
SCF iter   1: F=-139086.622357 eV  dr2=2.21e1  M=0.000 μB ∫|m|=3.126 μB
SCF iter   2: F=-139092.506695 eV  dr2=1.02e1  M=0.000 μB ∫|m|=2.167 μB
SCF iter   9: F=-139096.662152 eV  dr2=6.63e-5  M=0.000 μB ∫|m|=0.146 μB
SCF iter  17: F=-139096.662632 eV  dr2=2.23e-10  M=0.000 μB ∫|m|=0.000 μB
SCF converged after 17 iterations
Magnetization: 0.0000 μB (174.0000 up, 174.0000 down)
Absolute magnetization: 0.0001 μB (∫|ρ↑−ρ↓|, with the PAW one-centre terms)
E sigma→0 (E₀):  -139096.662632 eV

Our DFT code, spin-polarised r²SCAN, polymorph S32, seeded moments: opposed 1 (some lines and columns)
Crystal: 42 atoms, lattice volume = 1608.298 Å³
Starting moments: Σ|m| = 42 μB on 42 of 42 sites
SCF iter   1: F=-139086.015213 eV  dr2=2.22e1  M=0.000 μB ∫|m|=4.678 μB
SCF iter   2: F=-139092.108631 eV  dr2=1.03e1  M=0.000 μB ∫|m|=3.604 μB
SCF iter   9: F=-139096.660782 eV  dr2=6.64e-5  M=0.000 μB ∫|m|=0.259 μB
SCF iter  17: F=-139096.662632 eV  dr2=2.80e-10  M=0.000 μB ∫|m|=0.000 μB
SCF converged after 17 iterations
Magnetization: 0.0000 μB (174.0000 up, 174.0000 down)
Absolute magnetization: 0.0001 μB (∫|ρ↑−ρ↓|, with the PAW one-centre terms)
E sigma→0 (E₀):  -139096.662632 eV

Our DFT code, spin-polarised r²SCAN, polymorph S32, seeded moments: opposed 2 (some lines and columns)
Crystal: 42 atoms, lattice volume = 1608.298 Å³
Starting moments: Σ|m| = 42 μB on 42 of 42 sites
SCF iter   1: F=-139086.148582 eV  dr2=2.21e1  M=0.000 μB ∫|m|=4.359 μB
SCF iter   2: F=-139092.129685 eV  dr2=1.03e1  M=0.000 μB ∫|m|=3.372 μB
SCF iter   9: F=-139096.660897 eV  dr2=5.52e-5  M=0.000 μB ∫|m|=0.249 μB
SCF iter  17: F=-139096.662632 eV  dr2=2.38e-10  M=0.000 μB ∫|m|=0.000 μB
SCF converged after 17 iterations
Magnetization: 0.0000 μB (174.0000 up, 174.0000 down)
Absolute magnetization: 0.0001 μB (∫|ρ↑−ρ↓|, with the PAW one-centre terms)
E sigma→0 (E₀):  -139096.662632 eV

Our DFT code, spin-polarised r²SCAN, polymorph S4, seeded moments: parallel (some lines and columns)
Crystal: 42 atoms, lattice volume = 1555.595 Å³
Starting moments: Σ|m| = 42 μB on 42 of 42 sites
SCF iter   1: F=-139087.359467 eV  dr2=2.10e1  M=0.000 μB ∫|m|=3.120 μB
SCF iter   2: F=-139092.696269 eV  dr2=9.91e0  M=0.000 μB ∫|m|=2.146 μB
SCF iter   9: F=-139096.619819 eV  dr2=7.51e-5  M=0.000 μB ∫|m|=0.144 μB
SCF iter  17: F=-139096.620300 eV  dr2=1.38e-10  M=0.000 μB ∫|m|=0.000 μB
SCF converged after 17 iterations
Magnetization: 0.0000 μB (174.0000 up, 174.0000 down)
Absolute magnetization: 0.0000 μB (∫|ρ↑−ρ↓|, with the PAW one-centre terms)
E sigma→0 (E₀):  -139096.620300 eV

Our DFT code, spin-polarised r²SCAN, polymorph S4, seeded moments: opposed 1 (some lines and columns)
Crystal: 42 atoms, lattice volume = 1555.595 Å³
Starting moments: Σ|m| = 42 μB on 42 of 42 sites
SCF iter   1: F=-139086.800843 eV  dr2=2.10e1  M=0.000 μB ∫|m|=4.592 μB
SCF iter   2: F=-139092.250142 eV  dr2=1.01e1  M=0.000 μB ∫|m|=3.542 μB
SCF iter   9: F=-139096.618553 eV  dr2=5.27e-5  M=0.000 μB ∫|m|=0.251 μB
SCF iter  17: F=-139096.620300 eV  dr2=1.46e-10  M=0.000 μB ∫|m|=0.000 μB
SCF converged after 17 iterations
Magnetization: 0.0000 μB (174.0000 up, 174.0000 down)
Absolute magnetization: 0.0001 μB (∫|ρ↑−ρ↓|, with the PAW one-centre terms)
E sigma→0 (E₀):  -139096.620300 eV

Our DFT code, spin-polarised r²SCAN, polymorph S4, seeded moments: opposed 2 (some lines and columns)
Crystal: 42 atoms, lattice volume = 1555.595 Å³
Starting moments: Σ|m| = 42 μB on 42 of 42 sites
SCF iter   1: F=-139086.830604 eV  dr2=2.10e1  M=0.000 μB ∫|m|=4.268 μB
SCF iter   2: F=-139092.246761 eV  dr2=1.01e1  M=0.000 μB ∫|m|=3.272 μB
SCF iter   9: F=-139096.618705 eV  dr2=4.69e-5  M=0.000 μB ∫|m|=0.237 μB
SCF iter  17: F=-139096.620300 eV  dr2=1.21e-10  M=0.000 μB ∫|m|=0.000 μB
SCF converged after 17 iterations
Magnetization: 0.0000 μB (174.0000 up, 174.0000 down)
Absolute magnetization: 0.0001 μB (∫|ρ↑−ρ↓|, with the PAW one-centre terms)
E sigma→0 (E₀):  -139096.620300 eV

Our DFT code, spin-polarised r²SCAN, polymorph S5, seeded moments: parallel (some lines and columns)
Crystal: 42 atoms, lattice volume = 1559.823 Å³
Starting moments: Σ|m| = 42 μB on 42 of 42 sites
SCF iter   1: F=-139087.641822 eV  dr2=2.07e1  M=0.000 μB ∫|m|=3.119 μB
SCF iter   2: F=-139092.704460 eV  dr2=9.97e0  M=0.000 μB ∫|m|=2.153 μB
SCF iter   9: F=-139096.603570 eV  dr2=7.33e-5  M=0.000 μB ∫|m|=0.144 μB
SCF iter  17: F=-139096.604047 eV  dr2=2.72e-10  M=0.000 μB ∫|m|=0.000 μB
SCF converged after 17 iterations
Magnetization: 0.0000 μB (174.0000 up, 174.0000 down)
Absolute magnetization: 0.0001 μB (∫|ρ↑−ρ↓|, with the PAW one-centre terms)
E sigma→0 (E₀):  -139096.604047 eV

Our DFT code, spin-polarised r²SCAN, polymorph S5, seeded moments: opposed 1 (some lines and columns)
Crystal: 42 atoms, lattice volume = 1559.823 Å³
Starting moments: Σ|m| = 42 μB on 42 of 42 sites
SCF iter   1: F=-139087.099060 eV  dr2=2.07e1  M=0.000 μB ∫|m|=4.581 μB
SCF iter   2: F=-139092.321835 eV  dr2=1.00e1  M=0.000 μB ∫|m|=3.536 μB
SCF iter   9: F=-139096.602296 eV  dr2=4.84e-5  M=0.000 μB ∫|m|=0.251 μB
SCF iter  17: F=-139096.604047 eV  dr2=2.46e-10  M=0.000 μB ∫|m|=0.000 μB
SCF converged after 17 iterations
Magnetization: 0.0000 μB (174.0000 up, 174.0000 down)
Absolute magnetization: 0.0001 μB (∫|ρ↑−ρ↓|, with the PAW one-centre terms)
E sigma→0 (E₀):  -139096.604047 eV

Our DFT code, spin-polarised r²SCAN, polymorph S5, seeded moments: opposed 2 (some lines and columns)
Crystal: 42 atoms, lattice volume = 1559.823 Å³
Starting moments: Σ|m| = 42 μB on 42 of 42 sites
SCF iter   1: F=-139087.159816 eV  dr2=2.07e1  M=0.000 μB ∫|m|=4.255 μB
SCF iter   2: F=-139092.333511 eV  dr2=1.00e1  M=0.000 μB ∫|m|=3.274 μB
SCF iter   9: F=-139096.602414 eV  dr2=4.76e-5  M=0.000 μB ∫|m|=0.239 μB
SCF iter  17: F=-139096.604047 eV  dr2=2.12e-10  M=0.000 μB ∫|m|=0.000 μB
SCF converged after 17 iterations
Magnetization: 0.0000 μB (174.0000 up, 174.0000 down)
Absolute magnetization: 0.0001 μB (∫|ρ↑−ρ↓|, with the PAW one-centre terms)
E sigma→0 (E₀):  -139096.604047 eV

Our DFT code, spin-polarised r²SCAN, polymorph S6, seeded moments: parallel (some lines and columns)
Crystal: 42 atoms, lattice volume = 1552.651 Å³
Starting moments: Σ|m| = 42 μB on 42 of 42 sites
SCF iter   1: F=-139087.389858 eV  dr2=2.10e1  M=0.000 μB ∫|m|=3.119 μB
SCF iter   2: F=-139092.627626 eV  dr2=1.00e1  M=0.000 μB ∫|m|=2.152 μB
SCF iter   9: F=-139096.570583 eV  dr2=7.36e-5  M=0.000 μB ∫|m|=0.144 μB
SCF iter  17: F=-139096.571060 eV  dr2=2.49e-10  M=0.000 μB ∫|m|=0.000 μB
SCF converged after 17 iterations
Magnetization: 0.0000 μB (174.0000 up, 174.0000 down)
Absolute magnetization: 0.0001 μB (∫|ρ↑−ρ↓|, with the PAW one-centre terms)
E sigma→0 (E₀):  -139096.571060 eV

Our DFT code, spin-polarised r²SCAN, polymorph S6, seeded moments: opposed 1 (some lines and columns)
Crystal: 42 atoms, lattice volume = 1552.651 Å³
Starting moments: Σ|m| = 42 μB on 42 of 42 sites
SCF iter   1: F=-139086.842871 eV  dr2=2.10e1  M=0.000 μB ∫|m|=4.616 μB
SCF iter   2: F=-139092.141506 eV  dr2=1.03e1  M=0.000 μB ∫|m|=3.570 μB
SCF iter   9: F=-139096.569243 eV  dr2=5.85e-5  M=0.000 μB ∫|m|=0.256 μB
SCF iter  17: F=-139096.571060 eV  dr2=3.05e-10  M=0.000 μB ∫|m|=0.000 μB
SCF converged after 17 iterations
Magnetization: 0.0000 μB (174.0000 up, 174.0000 down)
Absolute magnetization: 0.0001 μB (∫|ρ↑−ρ↓|, with the PAW one-centre terms)
E sigma→0 (E₀):  -139096.571060 eV

Our DFT code, spin-polarised r²SCAN, polymorph S6, seeded moments: opposed 2 (some lines and columns)
Crystal: 42 atoms, lattice volume = 1552.651 Å³
Starting moments: Σ|m| = 42 μB on 42 of 42 sites
SCF iter   1: F=-139086.993644 eV  dr2=2.10e1  M=0.000 μB ∫|m|=4.177 μB
SCF iter   2: F=-139092.216485 eV  dr2=1.02e1  M=0.000 μB ∫|m|=3.217 μB
SCF iter   9: F=-139096.569491 eV  dr2=4.69e-5  M=0.000 μB ∫|m|=0.234 μB
SCF iter  17: F=-139096.571060 eV  dr2=2.23e-10  M=0.000 μB ∫|m|=0.000 μB
SCF converged after 17 iterations
Magnetization: 0.0000 μB (174.0000 up, 174.0000 down)
Absolute magnetization: 0.0001 μB (∫|ρ↑−ρ↓|, with the PAW one-centre terms)
E sigma→0 (E₀):  -139096.571060 eV

Our DFT code, spin-polarised r²SCAN, polymorph S7, seeded moments: parallel (some lines and columns)
Crystal: 42 atoms, lattice volume = 1507.293 Å³
Starting moments: Σ|m| = 42 μB on 42 of 42 sites
SCF iter   1: F=-139087.445786 eV  dr2=2.08e1  M=0.000 μB ∫|m|=3.122 μB
SCF iter   2: F=-139092.481215 eV  dr2=1.02e1  M=0.000 μB ∫|m|=2.133 μB
SCF iter   9: F=-139096.474247 eV  dr2=7.80e-5  M=0.000 μB ∫|m|=0.144 μB
SCF iter  17: F=-139096.474729 eV  dr2=1.73e-10  M=0.000 μB ∫|m|=0.000 μB
SCF converged after 17 iterations
Magnetization: 0.0000 μB (174.0000 up, 174.0000 down)
Absolute magnetization: 0.0000 μB (∫|ρ↑−ρ↓|, with the PAW one-centre terms)
E sigma→0 (E₀):  -139096.474729 eV

Our DFT code, spin-polarised r²SCAN, polymorph S7, seeded moments: opposed 1 (some lines and columns)
Crystal: 42 atoms, lattice volume = 1507.293 Å³
Starting moments: Σ|m| = 42 μB on 42 of 42 sites
SCF iter   1: F=-139086.989218 eV  dr2=2.07e1  M=0.000 μB ∫|m|=4.599 μB
SCF iter   2: F=-139092.052624 eV  dr2=1.03e1  M=0.000 μB ∫|m|=3.564 μB
SCF iter   9: F=-139096.472931 eV  dr2=4.77e-5  M=0.000 μB ∫|m|=0.255 μB
SCF iter  17: F=-139096.474729 eV  dr2=1.13e-10  M=0.000 μB ∫|m|=0.000 μB
SCF converged after 17 iterations
Magnetization: 0.0000 μB (174.0000 up, 174.0000 down)
Absolute magnetization: 0.0001 μB (∫|ρ↑−ρ↓|, with the PAW one-centre terms)
E sigma→0 (E₀):  -139096.474729 eV

Our DFT code, spin-polarised r²SCAN, polymorph S7, seeded moments: opposed 2 (some lines and columns)
Crystal: 42 atoms, lattice volume = 1507.293 Å³
Starting moments: Σ|m| = 42 μB on 42 of 42 sites
SCF iter   1: F=-139086.930179 eV  dr2=2.08e1  M=0.000 μB ∫|m|=4.321 μB
SCF iter   2: F=-139092.038525 eV  dr2=1.03e1  M=0.000 μB ∫|m|=3.322 μB
SCF iter   9: F=-139096.473098 eV  dr2=4.80e-5  M=0.000 μB ∫|m|=0.239 μB
SCF iter  17: F=-139096.474729 eV  dr2=1.19e-10  M=0.000 μB ∫|m|=0.000 μB
SCF converged after 17 iterations
Magnetization: 0.0000 μB (174.0000 up, 174.0000 down)
Absolute magnetization: 0.0001 μB (∫|ρ↑−ρ↓|, with the PAW one-centre terms)
E sigma→0 (E₀):  -139096.474729 eV

Our DFT code, spin-polarised r²SCAN, polymorph S8, seeded moments: parallel (some lines and columns)
Crystal: 42 atoms, lattice volume = 1557.500 Å³
Starting moments: Σ|m| = 42 μB on 42 of 42 sites
SCF iter   1: F=-139087.073002 eV  dr2=2.12e1  M=0.000 μB ∫|m|=3.121 μB
SCF iter   2: F=-139092.577357 eV  dr2=9.94e0  M=0.000 μB ∫|m|=2.144 μB
SCF iter   9: F=-139096.583651 eV  dr2=7.64e-5  M=0.000 μB ∫|m|=0.144 μB
SCF iter  17: F=-139096.584134 eV  dr2=8.50e-11  M=0.000 μB ∫|m|=0.000 μB
SCF converged after 17 iterations
Magnetization: 0.0000 μB (174.0000 up, 174.0000 down)
Absolute magnetization: 0.0000 μB (∫|ρ↑−ρ↓|, with the PAW one-centre terms)
E sigma→0 (E₀):  -139096.584134 eV

Our DFT code, spin-polarised r²SCAN, polymorph S8, seeded moments: opposed 1 (some lines and columns)
Crystal: 42 atoms, lattice volume = 1557.500 Å³
Starting moments: Σ|m| = 42 μB on 42 of 42 sites
SCF iter   1: F=-139086.536599 eV  dr2=2.12e1  M=0.000 μB ∫|m|=4.517 μB
SCF iter   2: F=-139092.143588 eV  dr2=1.01e1  M=0.000 μB ∫|m|=3.506 μB
SCF iter   9: F=-139096.582360 eV  dr2=4.74e-5  M=0.000 μB ∫|m|=0.253 μB
SCF iter  17: F=-139096.584134 eV  dr2=7.26e-11  M=0.000 μB ∫|m|=0.000 μB
SCF converged after 17 iterations
Magnetization: 0.0000 μB (174.0000 up, 174.0000 down)
Absolute magnetization: 0.0001 μB (∫|ρ↑−ρ↓|, with the PAW one-centre terms)
E sigma→0 (E₀):  -139096.584134 eV

Our DFT code, spin-polarised r²SCAN, polymorph S8, seeded moments: opposed 2 (some lines and columns)
Crystal: 42 atoms, lattice volume = 1557.500 Å³
Starting moments: Σ|m| = 42 μB on 42 of 42 sites
SCF iter   1: F=-139086.621259 eV  dr2=2.12e1  M=0.000 μB ∫|m|=4.274 μB
SCF iter   2: F=-139092.198129 eV  dr2=1.00e1  M=0.000 μB ∫|m|=3.296 μB
SCF iter   9: F=-139096.582464 eV  dr2=4.83e-5  M=0.000 μB ∫|m|=0.242 μB
SCF iter  17: F=-139096.584134 eV  dr2=7.07e-11  M=0.000 μB ∫|m|=0.000 μB
SCF converged after 17 iterations
Magnetization: 0.0000 μB (174.0000 up, 174.0000 down)
Absolute magnetization: 0.0001 μB (∫|ρ↑−ρ↓|, with the PAW one-centre terms)
E sigma→0 (E₀):  -139096.584134 eV

Our DFT code, spin-polarised r²SCAN, polymorph S81, seeded moments: parallel (some lines and columns)
Crystal: 42 atoms, lattice volume = 1593.331 Å³
Starting moments: Σ|m| = 42 μB on 42 of 42 sites
SCF iter   1: F=-139086.686291 eV  dr2=2.18e1  M=0.000 μB ∫|m|=3.126 μB
SCF iter   2: F=-139092.489019 eV  dr2=1.01e1  M=0.000 μB ∫|m|=2.156 μB
SCF iter   9: F=-139096.545645 eV  dr2=8.14e-5  M=0.000 μB ∫|m|=0.145 μB
SCF iter  17: F=-139096.546133 eV  dr2=4.01e-10  M=0.000 μB ∫|m|=0.000 μB
SCF converged after 17 iterations
Magnetization: 0.0000 μB (174.0000 up, 174.0000 down)
Absolute magnetization: 0.0001 μB (∫|ρ↑−ρ↓|, with the PAW one-centre terms)
E sigma→0 (E₀):  -139096.546133 eV

Our DFT code, spin-polarised r²SCAN, polymorph S81, seeded moments: opposed 1 (some lines and columns)
Crystal: 42 atoms, lattice volume = 1593.331 Å³
Starting moments: Σ|m| = 42 μB on 42 of 42 sites
SCF iter   1: F=-139086.078408 eV  dr2=2.19e1  M=0.000 μB ∫|m|=4.658 μB
SCF iter   2: F=-139092.029833 eV  dr2=1.02e1  M=0.000 μB ∫|m|=3.589 μB
SCF iter   9: F=-139096.544299 eV  dr2=6.30e-5  M=0.000 μB ∫|m|=0.258 μB
SCF iter  17: F=-139096.546133 eV  dr2=5.27e-10  M=0.000 μB ∫|m|=0.000 μB
SCF converged after 17 iterations
Magnetization: 0.0000 μB (174.0000 up, 174.0000 down)
Absolute magnetization: 0.0001 μB (∫|ρ↑−ρ↓|, with the PAW one-centre terms)
E sigma→0 (E₀):  -139096.546133 eV

Our DFT code, spin-polarised r²SCAN, polymorph S81, seeded moments: opposed 2 (some lines and columns)
Crystal: 42 atoms, lattice volume = 1593.331 Å³
Starting moments: Σ|m| = 42 μB on 42 of 42 sites
SCF iter   1: F=-139086.185713 eV  dr2=2.18e1  M=0.000 μB ∫|m|=4.312 μB
SCF iter   2: F=-139092.062781 eV  dr2=1.02e1  M=0.000 μB ∫|m|=3.327 μB
SCF iter   9: F=-139096.544410 eV  dr2=5.38e-5  M=0.000 μB ∫|m|=0.247 μB
SCF iter  17: F=-139096.546133 eV  dr2=5.13e-10  M=0.000 μB ∫|m|=0.000 μB
SCF converged after 17 iterations
Magnetization: 0.0000 μB (174.0000 up, 174.0000 down)
Absolute magnetization: 0.0001 μB (∫|ρ↑−ρ↓|, with the PAW one-centre terms)
E sigma→0 (E₀):  -139096.546133 eV
